# A pull to the peak of the stress for S11: Sc5Sb2H21

Its self-consistent runs, the preliminary ones and those for corrections included. Energies and band edges depend on the cutoff and k-points, and different programs and functionals share no zero. A gap that is reported also takes in k-points off these meshes
| Program | Functional | Cutoff (eV) | Cell | Å³/atom | k-points | Energy (eV) | Band edges on its mesh (eV) | Pressure (GPa) | Largest force (eV/Å) |
| --- | --- | --- | --- | --- | --- | --- | --- | --- | --- |
| Our DFT code | r2scan+rvv10 | 500 | Sc10Sb4H42 | 11.195 | 38 | −48076.24592 |  | −0.000 | 0.0002 |
| Our DFT code | r2scan+rvv10 | 500 | Sc10Sb4H42 | 11.228 | 85 | −48076.17439 |  | −0.001 | 0.0016 |
| Our DFT code | r2scan+rvv10 | 500 | Sc10Sb4H42 | 11.277 | 62 | −48076.16569 |  | −0.437 | 0.0005 |
| Our DFT code | r2scan+rvv10 | 500 | Sc10Sb4H42 | 11.390 | 62 | −48076.14744 |  | −0.811 | 0.0002 |
| Our DFT code | r2scan+rvv10 | 500 | Sc10Sb4H42 | 11.390 | 62 | −48076.16360 |  | −0.476 | 0.0005 |
| Our DFT code | r2scan+rvv10 | 500 | Sc10Sb4H42 | 11.276 | 62 | −48076.16546 |  | −0.385 | 0.0003 |
| Our DFT code | r2scan+rvv10 | 500 | Sc10Sb4H42 | 11.276 | 62 | −48076.16490 |  | −0.439 | 0.0002 |
| Our DFT code | r2scan+rvv10 | 500 | Sc10Sb4H42 | 11.276 | 62 | −48076.15416 |  | −0.434 | 0.0001 |
| Our DFT code | r2scan+rvv10 | 500 | Sc10Sb4H42 | 11.256 | 62 | −48076.16586 |  | −0.421 | 0.0001 |
| Our DFT code | r2scan+rvv10 | 500 | Sc10Sb4H42 | 11.331 | 62 | −48075.83651 |  | −1.311 | 0.0009 |
| Our DFT code | r2scan+rvv10 | 500 | Sc10Sb4H42 | 11.401 | 62 | −48075.83682 |  | −1.392 | 0.0003 |
| Our DFT code | r2scan+rvv10 | 500 | Sc10Sb4H42 | 11.386 | 62 | −48075.83734 |  | −1.403 | 0.0001 |
| Our DFT code | r2scan+rvv10 | 500 | Sc10Sb4H42 | 11.540 | 62 | −48075.01104 |  | −2.379 | 0.0013 |
| Our DFT code | r2scan+rvv10 | 500 | Sc10Sb4H42 | 11.487 | 62 | −48075.01154 |  | −2.360 | 0.0039 |
| Our DFT code | r2scan+rvv10 | 500 | Sc10Sb4H42 | 11.503 | 62 | −48075.01164 |  | −2.367 | 0.0024 |
| Our DFT code | r2scan+rvv10 | 500 | Sc10Sb4H42 | 11.515 | 62 | −48075.01168 |  | −2.369 | 0.0024 |
| Our DFT code | r2scan+rvv10 | 500 | Sc10Sb4H42 | 11.624 | 62 | −48073.76995 |  | −3.075 | 0.0020 |
| Our DFT code | r2scan+rvv10 | 500 | Sc10Sb4H42 | 11.564 | 62 | −48073.82145 |  | −2.941 | 0.0009 |
| Our DFT code | r2scan+rvv10 | 500 | Sc10Sb4H42 | 11.500 | 62 | −48073.81515 |  | −2.996 | 0.0079 |
| Our DFT code | r2scan+rvv10 | 500 | Sc10Sb4H42 | 11.663 | 62 | −48073.82873 |  | −3.014 | 0.0023 |
| Our DFT code | r2scan+rvv10 | 500 | Sc10Sb4H42 | 11.563 | 62 | −48073.82965 |  | −2.965 | 0.0013 |
| Our DFT code | r2scan+rvv10 | 500 | Sc10Sb4H42 | 11.586 | 62 | −48073.82986 |  | −2.979 | 0.0043 |
| Our DFT code | r2scan+rvv10 | 500 | Sc10Sb4H42 | 11.591 | 62 | −48072.81198 | 4.5566 5.1208 | −1.689 | 0.0026 |
| Our DFT code | r2scan+rvv10 | 500 | Sc10Sb4H42 | 11.509 | 31 | −48072.85810 | 4.6265 5.1927 | −1.825 | 0.0025 |
| Our DFT code | r2scan+rvv10 | 500 | Sc10Sb4H42 | 11.443 | 31 | −48072.86096 | 4.6762 5.2438 | −1.775 | 0.0020 |
| Our DFT code | r2scan+rvv10 | 500 | Sc10Sb4H42 | 11.418 | 31 | −48072.86181 | 4.6945 5.2620 | −1.748 | 0.0009 |
| Our DFT code | r2scan+rvv10 | 500 | Sc10Sb4H42 | 11.559 | 62 | −48074.45211 |  | −2.810 | 0.0005 |
| Our DFT code | r2scan+rvv10 | 500 | Sc10Sb4H42 | 11.484 | 62 | −48074.46546 |  | −2.856 | 0.0011 |
| Our DFT code | r2scan+rvv10 | 500 | Sc10Sb4H42 | 11.500 | 62 | −48074.46675 |  | −2.802 | 0.0073 |
| Our DFT code | r2scan+rvv10 | 500 | Sc10Sb4H42 | 11.474 | 62 | −48074.46682 |  | −2.799 | 0.0016 |
| Our DFT code | r2scan+rvv10 | 500 | Sc10Sb4H42 | 11.597 | 62 | −48073.31375 | 4.8385 5.0136 | −2.363 | 0.0175 |
| Our DFT code | r2scan+rvv10 | 500 | Sc10Sb4H42 | 11.597 | 62 | −48073.31488 | 4.8393 5.0135 | −2.372 | 0.0009 |
| Our DFT code | r2scan+rvv10 | 500 | Sc10Sb4H42 | 11.562 | 31 | −48073.35631 | 4.8719 5.0443 | −2.319 | 0.0013 |
| Our DFT code | r2scan+rvv10 | 500 | Sc10Sb4H42 | 11.442 | 31 | −48073.47050 | 4.9325 5.2279 | −1.338 | 0.0068 |
| Our DFT code | r2scan+rvv10 | 500 | Sc10Sb4H42 | 11.477 | 31 | −48073.51941 | 4.8375 5.1857 | −0.928 | 0.0027 |
| Our DFT code | r2scan+rvv10 | 500 | Sc10Sb4H42 | 11.541 | 31 | −48073.52392 | 4.7903 5.1390 | −1.015 | 0.0010 |
| Our DFT code | r2scan+rvv10 | 500 | Sc10Sb4H42 | 11.580 | 31 | −48073.52525 | 4.7640 5.1094 | −1.077 | 0.0044 |
| Our DFT code | r2scan+rvv10 | 500 | Sc10Sb4H42 | 11.574 | 31 | −48073.52590 | 4.7691 5.1126 | −1.052 | 0.0036 |
| Our DFT code | r2scan+rvv10 | 500 | Sc10Sb4H42 | 11.563 | 31 | −48073.52605 | 4.7787 5.1193 | −1.020 | 0.0035 |
| Our DFT code | r2scan+rvv10 | 500 | Sc10Sb4H42 | 11.531 | 62 | −48074.15070 |  | −2.940 | 0.0026 |
| Our DFT code | r2scan+rvv10 | 500 | Sc10Sb4H42 | 11.641 | 62 | −48073.50680 |  | −2.994 | 0.0017 |
| Our DFT code | r2scan+rvv10 | 500 | Sc10Sb4H42 | 11.628 | 62 | −48073.50835 |  | −2.997 | 0.0027 |
| Our DFT code | r2scan+rvv10 | 500 | Sc10Sb4H42 | 11.617 | 62 | −48073.50884 |  | −3.003 | 0.0055 |
